# Phonons of Ag3AsO4 in DFT: Zn3Ag2As2O9

Calculated with VASP (r²SCAN+rVV10) and phonopy.

## The displacements

| Run | Atom | Displacement (Å) | Energy above the undisplaced cell (meV) | Restoring force over displacement (eV/Å²) | Electronic steps |
| --- | --- | --- | --- | --- | --- |
| 1 | O 1 | 0.0115 −0.0115 −0.0115 | 2.06 | 8.041 | 9 |
| 2 | As 33 | 0.0115 0.0115 0.0115 | 8.89 | 44.367 | 9 |
| 3 | Ag 41 | 0.0115 0.0115 0.0115 | 1.21 | 3.976 | 9 |
| 4 | O 1 | −0.0115 0.0115 0.0115 | 2.00 | 8.163 | 9 |
| 5 | As 33 | −0.0115 −0.0115 −0.0115 | 8.38 | 40.723 | 10 |
| 6 | Ag 41 | −0.0115 −0.0115 −0.0115 | 1.19 | 3.882 | 9 |

## The run that the report quotes

```
DAV:   3    -0.798125556582E+03    0.20337E-01   -0.15050E-01  8280   0.120E+00    0.978E-01
DAV:   4    -0.798122053411E+03    0.35032E-02   -0.16803E-02  7600   0.703E-01    0.300E-01
DAV:   5    -0.798121440956E+03    0.61245E-03   -0.46224E-03  9000   0.225E-01    0.645E-02
DAV:   6    -0.798121592967E+03   -0.15201E-03   -0.50295E-04  8904   0.106E-01    0.393E-02
DAV:   7    -0.798121594500E+03   -0.15339E-05   -0.86524E-05  7352   0.446E-02    0.184E-02
DAV:   8    -0.798121586924E+03    0.75764E-05   -0.17890E-05  5848   0.198E-02    0.550E-03
DAV:   9    -0.798121586446E+03    0.47756E-06   -0.56252E-06  3968   0.957E-03
   1 F= -.79812159E+03 E0= -.79811688E+03  d E =-.940807E-02
```

```
  FREE ENERGIE OF THE ION-ELECTRON SYSTEM (eV)
  ---------------------------------------------------
  free  energy   TOTEN  =      -798.12158645 eV

  energy  without entropy=     -798.11217838  energy(sigma->0) =     -798.11688241
 POSITION                                       TOTAL-FORCE (eV/Angst)
 -----------------------------------------------------------------------------------
      0.98315      0.98315      0.98315        -0.001565     -0.001565     -0.001565
      7.08885      0.98315      0.98315         0.010259      0.003694      0.003421
      7.08885      0.98315     -5.12256         0.003421      0.010259      0.003694
      7.08885      7.08885      0.98315         0.003694      0.003421      0.010259
      8.17541     -2.06971     -4.03600         0.108026     -0.032372      0.107236
      8.17541      4.03600      2.06971        -0.007038      0.005518     -0.004925
      8.17541      4.03600     -4.03600        -0.006332      0.002984     -0.006044
     14.28112      4.03600     -4.03600        -0.006408      0.006305     -0.009542
      8.17541      8.17541     -2.06971         0.107236      0.108026     -0.032372
      8.17541      2.06971     -8.17541        -0.009542     -0.006408      0.006305
      8.17541      2.06971     -2.06971        -0.004925     -0.007038      0.005518
      2.06971      2.06971     -2.06971        -0.006044     -0.006332      0.002984
      4.03600      2.06971      2.06971        -0.032372      0.107236      0.108026
      4.03600     -4.03600     -4.03600         0.002984     -0.006044     -0.006332
     10.14171      2.06971     -4.03600         0.006305     -0.009542     -0.006408
      4.03600      2.06971     -4.03600         0.005518     -0.004925     -0.007038
      4.03600      4.03600      4.03600         0.293170      0.293170      0.293170
      4.03600     -2.06971     -2.06971         0.004455      0.006027      0.006356
     10.14171      4.03600     -2.06971         0.006356      0.004455      0.006027
      4.03600      4.03600     -2.06971         0.006027      0.006356      0.004455
      7.08885     -0.98315     -0.98315         0.014315     -0.003763     -0.007498
      0.98315     -0.98315     -0.98315        -0.000803     -0.011580     -0.013456
      7.08885      5.12256     -0.98315         0.003272     -0.007058     -0.004224
      7.08885     -0.98315     -7.08885         0.004302     -0.003710     -0.007322
     11.22827      7.08885     -0.98315        -0.007498      0.014315     -0.003763
     11.22827      0.98315     -7.08885        -0.007322      0.004302     -0.003710
     11.22827      0.98315     -0.98315        -0.013456     -0.000803     -0.011580
      5.12256      0.98315     -0.98315        -0.004224      0.003272     -0.007058
      5.12256      5.12256      0.98315        -0.003763     -0.007498      0.014315
      5.12256     -0.98315     -5.12256        -0.007058     -0.004224      0.003272
     11.22827      5.12256     -5.12256        -0.003710     -0.007322      0.004302
      5.12256      5.12256     -5.12256        -0.011580     -0.013456     -0.000803
      3.06440      3.06440      3.06440        -0.512309     -0.512309     -0.512309
      3.05285     -3.05285     -3.05285         0.004116     -0.000158     -0.002179
      9.15856      3.05285     -3.05285        -0.002179      0.004116     -0.000158
      3.05285      3.05285     -3.05285        -0.000158     -0.002179      0.004116
      0.00000      0.00000      0.00000         0.012110      0.012110      0.012110
      6.10571      0.00000      0.00000        -0.003566      0.005677      0.003135
      6.10571      0.00000     -6.10571         0.003135     -0.003566      0.005677
      6.10571      6.10571      0.00000         0.005677      0.003135     -0.003566
     10.68499      9.15856      0.00000         0.013788     -0.012299      0.030524
     10.68499      3.05285     -6.10571         0.000199      0.000269     -0.000668
     10.68499      3.05285      0.00000         0.000015      0.001676      0.001020
      4.57928      3.05285      0.00000        -0.006396     -0.005085      0.008983
     13.73784      3.05285     -6.10571         0.000999     -0.006869     -0.003717
      7.63213      3.05285     -6.10571         0.000940     -0.001273      0.001487
      7.63213      3.05285     -0.00000        -0.000777      0.000122     -0.000201
      7.63213     -3.05285     -6.10571         0.006591      0.000382      0.017764
      9.15856     -0.00000     -4.57928        -0.006869     -0.003717      0.000999
      9.15856      6.10571      1.52643         0.000122     -0.000201     -0.000777
      9.15856      6.10571     -4.57928         0.000382      0.017764      0.006591
     15.26426      6.10571     -4.57928        -0.001273      0.001487      0.000940
      6.10571      4.57928      3.05285         0.030524      0.013788     -0.012299
      6.10571     -1.52643     -3.05285         0.008983     -0.006396     -0.005085
     12.21141      4.57928     -3.05285        -0.000668      0.000199      0.000269
      6.10571      4.57928     -3.05285         0.001020      0.000015      0.001676
      9.15856     -0.00000     -1.52643        -0.012299      0.030524      0.013788
      3.05285      0.00000     -1.52643         0.001676      0.001020      0.000015
      9.15856      6.10571     -1.52643        -0.005085      0.008983     -0.006396
      9.15856     -0.00000     -7.63213         0.000269     -0.000668      0.000199
     12.21141      7.63213     -3.05285        -0.003717      0.000999     -0.006869
     12.21141      1.52643     -9.15856         0.017764      0.006591      0.000382
     12.21141      1.52643     -3.05285         0.001487      0.000940     -0.001273
      6.10571      1.52643     -3.05285        -0.000201     -0.000777      0.000122
 -----------------------------------------------------------------------------------
    total drift:                                0.000652      0.000036      0.000608
```

## Frequencies at the wave vectors that the supercell holds, in THz

(0.500, 0.000, 0.500): 0.08i 0.42 0.86 0.98 0.98 1.23 1.31 1.31 1.32 1.75 1.76 1.76 2.54 2.54 2.88 3.02 3.26 3.34 3.52 3.68 3.68 5.06 5.31 5.57 5.57 7.26 7.39 7.41 7.41 7.70 10.38 10.38 10.75 10.75 11.31 11.40 11.47 11.47 11.70 12.37 21.95 22.22 22.48 22.48 22.52 22.52 22.92 23.12
